# Local structure and the atoms' vibrations: TaTi4NbVPS16Cl4, polymorph S42

The nominal charges in TaTi4NbVPS16Cl4 are Ta +5, Ti +4, Nb +5, V +5, P +5, S -2 and Cl -1.

Local structure and the atoms' vibrations of polymorph S42: near contacts, from the learned potential's harmonic phonons
| Pair | Contacts in the primitive cell | Mean length (Å) | Static variance (Å²) | Thermal σ² at 20 K (Å²) | At 300 K | Range of lengths (Å) | Range of σ² at 300 K |
| --- | --- | --- | --- | --- | --- | --- | --- |
| P–S | 5 | 2.122 | 0.0019 | 0.0024 | 0.0030 | 2.073 to 2.198 | 0.0027 to 0.0037 |
| V–P | 1 | 2.461 | 0.0000 | 0.0028 | 0.0049 | 2.461 to 2.461 | 0.0049 to 0.0049 |
| S–S | 8 | 2.044 | 0.0001 | 0.0019 | 0.0023 | 2.035 to 2.056 | 0.0022 to 0.0024 |
| Ti–S | 42 | 2.477 | 0.0064 | 0.0029 | 0.0051 | 2.312 to 2.678 | 0.0035 to 0.0084 |
| V–S | 8 | 2.482 | 0.0011 | 0.0030 | 0.0055 | 2.428 to 2.529 | 0.0049 to 0.0061 |
| Nb–S | 16 | 2.535 | 0.0016 | 0.0024 | 0.0042 | 2.486 to 2.614 | 0.0037 to 0.0050 |
| Ta–S | 16 | 2.522 | 0.0017 | 0.0022 | 0.0040 | 2.448 to 2.597 | 0.0033 to 0.0044 |
| Ti–Cl | 14 | 2.493 | 0.0127 | 0.0032 | 0.0065 | 2.336 to 2.730 | 0.0038 to 0.0128 |
| V–Cl | 4 | 2.447 | 0.0006 | 0.0030 | 0.0057 | 2.423 to 2.471 | 0.0052 to 0.0062 |

The atoms' vibrations in S42, where β is the reduced partition function ratio for a nominal isotope one unit heavier than the element's mean mass
| Element | Kinetic energy at 300 K (meV) | Mean force constant (N/m) | 1000 ln β per mass unit at 300 K | At 600 K |
| --- | --- | --- | --- | --- |
| P | 46.71 | 208 | 9.60 | 2.52 |
| S | 45.18 | 172 | 7.49 | 1.95 |
| Cl | 41.97 | 92 | 3.39 | 0.86 |
| Ti | 43.98 | 205 | 4.11 | 1.06 |
| V | 43.01 | 176 | 3.15 | 0.81 |
| Nb | 42.72 | 301 | 1.62 | 0.42 |
| Ta | 40.87 | 309 | 0.44 | 0.11 |

Limits and warnings
The motion is harmonic, so the peaks are symmetric. These values have no error bar of their own.
The potential has no spins, so magnetic order, its heat capacity and its coupling to the lattice are left out.
No separate long-range electric term is added to the phonons, so the splitting of longitudinal from transverse optical modes is missing at Γ and rough near it.

Wall time and hardware
The phonons, the pair distributions and the neutron spectra together, in the learned potential, for S42 (56 atoms in the cell): 72 s on one H100 and 20 CPU cores, both shared with up to five other calculations.
